# A swap for S1: Nb5Ag3Cl28

Its self-consistent runs, the preliminary ones and those for corrections included. Energies and band edges depend on the cutoff and k-points, and different programs and functionals share no zero. A gap that is reported also takes in k-points off these meshes
| Program | Functional | Cutoff (eV) | Cell | Å³/atom | k-points | Energy (eV) | Band edges on its mesh (eV) | Pressure (GPa) | Largest force (eV/Å) |
| --- | --- | --- | --- | --- | --- | --- | --- | --- | --- |
| Our DFT code | r2scan+rvv10 | 500 | Ag3Nb5Cl28 | 25.504 | 7 | −75986.77724 | 3.2308 4.8816 | −0.051 | 0.0404 |
| Our DFT code | r2scan+rvv10 | 500 | Ag3Nb5Cl28 | 25.455 | 7 | −75986.78264 | 3.2548 4.8846 | 0.000 | 0.0016 |
| Our DFT code | r2scan+rvv10 | 500 | Ag3Nb5Cl28 | 25.455 | 26 | −75986.78270 | 3.2458 4.8730 | 0.001 | 0.0017 |
| Our DFT code | r2scan+rvv10 | 500 | Ag6Nb10Cl56 | 25.455 | 3 | −151971.45894 | 4.0422 4.8292 | 0.180 | 0.0107 |
| Our DFT code | r2scan+rvv10 (spin) | 500 | Ag6Nb10Cl56 | 25.455 | 3 | −151971.45894 | 4.0422 4.8292 | 0.180 | 0.0107 |
| Our DFT code | r2scan+rvv10 (spin) | 500 | Ag6Nb10Cl56 | 25.455 | 3 | −151971.45894 | 4.0422 4.8291 | 0.179 | 0.0107 |
| Our DFT code | r2scan+rvv10 | 500 | Nb10Ag6Cl56 | 25.455 | 3 | −151971.18519 | 4.1429 4.7740 | 0.014 | 0.0176 |
| Our DFT code | r2scan+rvv10 (spin) | 500 | Nb10Ag6Cl56 | 25.455 | 3 | −151971.18519 | 4.1429 4.7740 | 0.014 | 0.0176 |
| Our DFT code | r2scan+rvv10 | 500 | Ag6Nb10Cl56 | 25.455 | 3 | −151971.45898 | 4.0412 4.8301 | 0.181 | 0.0162 |
| Our DFT code | r2scan+rvv10 (spin) | 500 | Ag6Nb10Cl56 | 25.455 | 3 | −151971.45898 | 4.0412 4.8301 | 0.181 | 0.0162 |
| Our DFT code | r2scan+rvv10 | 500 | Ag3Nb5Cl28 | 25.455 | 10 | −75986.78262 | 3.2548 4.8730 | 0.001 | 0.0016 |
| Our DFT code | r2scan+rvv10 | 500 | Ag3Nb5Cl28 | 25.455 | 7 | −75986.78264 | 3.2548 4.8846 |  |  |
| Our DFT code | r2scan+rvv10 | 500 | Ag3Nb5Cl28 | 25.455 | 5 | −75986.78296 | 3.2437 4.8731 | 0.000 | 0.0017 |
| Our DFT code | r2scan+rvv10 | 500 | Ag6Nb10Cl56 | 25.455 | 6 | −151971.45957 | 4.0410 4.8151 | 0.181 | 0.0171 |
| Our DFT code | r2scan+rvv10 | 500 | Ag6Nb10Cl56 | 25.455 | 3 | −151973.56578 | 3.2427 4.8735 | −0.003 | 0.0164 |
